# Searches of neighbouring compositions: Sn5PbCO4

DFT here is VASP in r²SCAN+rVV10. “The potential” is a learned interatomic potential.

Sn6PbCO5, as DFT relaxed it:
P1; a 4.859, b 5.401, c 19.775, α 96.2, β 94.6, γ 91.0
Sn 0.484 0.180 0.900
Sn 0.617 0.724 0.000
Sn 0.268 0.862 0.326
Sn 0.848 0.367 0.418
Sn 0.879 0.588 0.625
Sn 0.385 0.073 0.628
Sn 0.448 0.615 0.763
Sn 0.732 0.822 0.231
Sn 0.920 0.123 0.760
Sn 0.990 0.685 0.889
Sn 0.646 0.290 0.148
Sn 0.946 0.238 0.022
Pb 0.183 0.331 0.247
Pb 0.169 0.775 0.103
C 0.363 0.389 0.508
C 0.771 0.890 0.501
O 0.704 0.901 0.566
O 0.126 0.279 0.504
O 0.509 0.397 0.566
O 0.951 0.731 0.486
O 0.448 0.485 0.457
O 0.654 0.330 0.693
O 0.652 0.830 0.693
O 0.657 0.030 0.461
O 0.708 0.906 0.828
O 0.722 0.402 0.828
Sn has 0 to 4 O at 2.14–3.76 Å; C–O contacts of 1.26–1.33 Å.
Such a cell may have separated into a metal and a compound, so its energy needn't be one phase's.

The relaxation of Sn6PbCO5 on the coarser k-mesh, printed by the script:
step   energy/eV  volume/Å³  force/(eV/Å)  pressure/GPa  cycles
   1  -503.33097    501.714        0.2418         1.192      23
   2  -503.34767    511.807        0.2841          0.68      14
   3  -503.37679     513.26        0.1261        -0.204      15
   4  -503.38957    511.209        0.1352         -0.16      14
   5  -503.39436    510.119        0.0872         0.117      15
   6   -503.4003    510.828        0.0437          0.05      15
   7  -503.40186    510.252        0.0325         0.048      14
   8   -503.3613    510.252        0.1842          0.08      41
   9  -503.40185    510.252        0.0343         0.054      15
  10  -503.38637    520.519        0.0437        -0.449      15
  11  -503.40342    511.968        0.0098        -0.072      15
  12  -503.35626    511.968        0.1848        -0.063      21
  13  -503.35476     522.27        0.1668         -0.57      16
  14  -503.38557    511.507        0.1384         0.157      15
  15  -503.39526     514.08        0.0312        -0.029      15

VASP's OSZICAR for Sn6PbCO5, on the final 7×6×2 k-mesh:
       N       E                     dE             d eps       ncg     rms          rms(c)
DAV:   1    -0.503304352599E+03   -0.50330E+03   -0.66612E+00 27420   0.365E+01    0.225E+00
DAV:   2    -0.503349277625E+03   -0.44925E-01   -0.91518E-01 29025   0.271E+01    0.164E+00
DAV:   3    -0.503383397353E+03   -0.34120E-01   -0.29020E-01 29025   0.106E+01    0.113E+00
DAV:   4    -0.503404205398E+03   -0.20808E-01   -0.95496E-02 29040   0.651E+00    0.391E-01
DAV:   5    -0.503406442043E+03   -0.22366E-02   -0.32635E-02 28845   0.474E+00    0.208E-01
DAV:   6    -0.503405708438E+03    0.73360E-03   -0.10729E-02 28620   0.353E+00    0.152E-01
DAV:   7    -0.503405606131E+03    0.10231E-03   -0.28021E-03 28650   0.948E-01    0.112E-01
DAV:   8    -0.503405411718E+03    0.19441E-03   -0.81912E-04 28125   0.710E-01    0.570E-02
DAV:   9    -0.503404937818E+03    0.47390E-03   -0.28729E-04 28560   0.384E-01    0.161E-02
DAV:  10    -0.503404963884E+03   -0.26066E-04   -0.88762E-05 22230   0.234E-01    0.115E-02
DAV:  11    -0.503404938741E+03    0.25142E-04   -0.65160E-06 11325   0.759E-02    0.681E-03
DAV:  12    -0.503404967742E+03   -0.29001E-04   -0.88181E-06 11730   0.642E-02    0.369E-03
DAV:  13    -0.503404941479E+03    0.26263E-04   -0.38195E-06 11220   0.480E-02    0.179E-03
DAV:  14    -0.503404943132E+03   -0.16534E-05   -0.34659E-06 11220   0.356E-02
   1 F= -.50340494E+03 E0= -.50339528E+03  d E =-.193292E-01

Sn9Pb2C2O7, as DFT relaxed it:
P1; a 7.327, b 7.477, c 17.732, α 89.7, β 85.9, γ 60.7
Sn 0.780 0.747 0.727
Sn 0.733 0.255 0.714
Sn 0.250 0.228 0.738
Sn 0.926 0.654 0.230
Sn 0.451 0.604 0.259
Sn 0.392 0.131 0.239
Sn 0.015 0.108 0.884
Sn 0.988 0.593 0.895
Sn 0.521 0.581 0.869
Sn 0.654 0.296 0.105
Sn 0.182 0.294 0.075
Sn 0.166 0.773 0.090
Sn 0.480 0.878 0.561
Sn 0.697 0.554 0.447
Sn 0.407 0.418 0.542
Sn 0.640 0.771 0.063
Sn 0.536 0.102 0.909
Sn 0.004 0.407 0.570
Pb 0.135 0.540 0.405
Pb 0.295 0.724 0.680
Pb 0.107 0.117 0.397
Pb 0.725 0.993 0.398
C 0.818 0.028 0.545
C 0.614 0.080 0.540
C 0.152 0.069 0.536
C 0.993 0.025 0.544
O 0.704 0.825 0.847
O 0.591 0.279 0.827
O 0.263 0.174 0.858
O 0.910 0.715 0.113
O 0.592 0.596 0.147
O 0.462 0.052 0.121
O 0.053 0.531 0.776
O 0.615 0.579 0.750
O 0.016 0.141 0.765
O 0.113 0.350 0.194
O 0.166 0.732 0.208
O 0.542 0.302 0.219
O 0.827 0.425 0.901
O 0.349 0.456 0.069
Sn has 0 to 3 C/O at 2.07–2.27 Å; Pb has 0 to 2 C/O at 2.47–2.86 Å; C–C contacts of 1.27–1.36 Å.

The relaxation of Sn9Pb2C2O7 on the coarser k-mesh, printed by the script:
step   energy/eV  volume/Å³  force/(eV/Å)  pressure/GPa  cycles
   1  -811.06622    836.512        0.3987         1.003      17
   2  -811.05932     853.34        0.4209         0.654      14
   3  -811.13932    850.575        0.2521         0.029      15
   4  -811.14569    843.561        0.2209        -0.026      14
   5  -811.15547    844.884        0.0769         0.025      15
   6   -811.1527    848.188        0.0826        -0.004      14
   7  -811.15547    844.884        0.0789        -0.027      15
   8  -811.13536    861.887        0.0819        -0.372      14
   9  -811.15789     844.93        0.0308        -0.001      14

VASP's OSZICAR for Sn9Pb2C2O7, on the final 5×5×2 k-mesh:
       N       E                     dE             d eps       ncg     rms          rms(c)
DAV:   1    -0.813382097531E+03   -0.81338E+03   -0.27844E+01 25410   0.637E+01    0.986E+00
DAV:   2    -0.810819958989E+03    0.25621E+01   -0.62920E+00 26010   0.527E+01    0.310E+00
DAV:   3    -0.811155245742E+03   -0.33529E+00   -0.35708E+00 26520   0.133E+01    0.258E+00
DAV:   4    -0.811138486581E+03    0.16759E-01   -0.43065E-01 25485   0.106E+01    0.987E-01
DAV:   5    -0.811169299721E+03   -0.30813E-01   -0.21465E-01 26475   0.405E+00    0.871E-01
DAV:   6    -0.811161217151E+03    0.80826E-02   -0.28864E-02 26295   0.229E+00    0.487E-01
DAV:   7    -0.811157978939E+03    0.32382E-02   -0.23114E-02 26520   0.131E+00    0.134E-01
DAV:   8    -0.811158179888E+03   -0.20095E-03   -0.50496E-03 26160   0.659E-01    0.797E-02
DAV:   9    -0.811158258039E+03   -0.78151E-04   -0.15002E-03 24615   0.322E-01    0.926E-02
DAV:  10    -0.811158083392E+03    0.17465E-03   -0.35469E-04 19305   0.261E-01    0.579E-02
DAV:  11    -0.811157771077E+03    0.31232E-03   -0.27174E-04 18315   0.193E-01    0.102E-02
DAV:  12    -0.811157728271E+03    0.42806E-04   -0.10444E-04 18045   0.795E-02    0.128E-02
DAV:  13    -0.811157710787E+03    0.17484E-04   -0.76545E-06 10140   0.598E-02    0.631E-03
DAV:  14    -0.811157720060E+03   -0.92725E-05   -0.67222E-06 10140   0.507E-02
   1 F= -.81115772E+03 E0= -.81115325E+03  d E =-.894268E-02

SnO2, as DFT relaxed it:
P42/mnm; a 4.747, b 4.747, c 3.201, α 90.0, β 90.0, γ 90.0
Sn 2a 0.500 0.500 0.500
O 4f 0.194 0.806 0.500
Sn has 6 O at 2.05–2.06 Å.

The relaxation of SnO2 on the coarser k-mesh, printed by the script:
step  energy/eV  volume/Å³  force/(eV/Å)  pressure/GPa  cycles
   1  -83.33598     72.544         0.046        -0.988       8
   2  -83.33777      72.13        0.0026         0.104       9

VASP's OSZICAR for SnO2, on the final 7×5×5 k-mesh:
       N       E                     dE             d eps       ncg     rms          rms(c)
DAV:   1    -0.833416128630E+02   -0.83342E+02   -0.18759E+00  4016   0.265E+01    0.229E+00
DAV:   2    -0.833385748461E+02    0.30380E-02   -0.94880E-02  3664   0.938E+00    0.171E+00
DAV:   3    -0.833402067405E+02   -0.16319E-02   -0.10045E-02  3616   0.102E+00    0.632E-01
DAV:   4    -0.833404469213E+02   -0.24018E-03   -0.78759E-04  3856   0.850E-01    0.641E-02
DAV:   5    -0.833404718805E+02   -0.24959E-04   -0.13514E-04  3952   0.106E-01    0.181E-02
DAV:   6    -0.833404690413E+02    0.28392E-05   -0.40194E-06  3328   0.112E-01    0.559E-03
DAV:   7    -0.833404681975E+02    0.84385E-06   -0.52060E-07  2208   0.148E-02
   1 F= -.83340468E+02 E0= -.83340468E+02  d E =-.139607E-38

C, as DFT relaxed it:
R-3m; a 2.455, b 2.455, c 9.983, α 90.0, β 90.0, γ 120.0
C 6c 0.333 0.667 0.833
C–C contacts of 1.42 Å.

The relaxation of C on the coarser k-mesh, printed by the script:
step  energy/eV  volume/Å³  force/(eV/Å)  pressure/GPa  cycles
   1  -19.74072     18.795        0.0111        -0.225       6
   2   -19.7448     18.413        0.0983        -0.179       8
   3  -19.75034     17.425        0.1488         0.029       8
   4  -19.75082     17.332        0.0632        -0.023       6
   5  -19.75098     17.366        0.0048         -0.03       7

VASP's OSZICAR for C, on the final 17×16×10 k-mesh:
       N       E                     dE             d eps       ncg     rms          rms(c)
DAV:   1    -0.197526314751E+02   -0.19753E+02   -0.26505E-01 47522   0.656E+00    0.392E-01
DAV:   2    -0.197511482761E+02    0.14832E-02   -0.40661E-03 69217   0.468E-01    0.231E-01
DAV:   3    -0.197507218018E+02    0.42647E-03   -0.12704E-03 58042   0.246E-01    0.281E-02
DAV:   4    -0.197507253063E+02   -0.35045E-05   -0.35752E-05 62690   0.428E-02    0.120E-02
DAV:   5    -0.197507258165E+02   -0.51013E-06   -0.63658E-07 57149   0.654E-03
   1 F= -.19750726E+02 E0= -.19750697E+02  d E =-.580287E-04

The lowest states of the two searches for Sn9Pb2C2O7, in the potential:
group  atoms  Å³/atom  meV/atom
P1        40    20.91       0.0
P1        40    21.11       7.0
P1        40    21.08       8.5
P1        40    20.79       9.0
P1        40    21.14      10.2
P1        40    20.87      10.5
P1        40    20.32      43.3
P1        40    20.71      45.2
P1        40    20.01      51.1
P1        40    20.20      51.7
P1        40    20.10      53.6
P1        40    20.03      56.9

The lowest of them:
P1; a 7.299, b 7.406, c 17.775, α 90.2, β 93.7, γ 119.2
Sn 0.784 0.251 0.272
Sn 0.730 0.743 0.284
Sn 0.249 0.774 0.260
Sn 0.924 0.342 0.770
Sn 0.449 0.390 0.744
Sn 0.388 0.869 0.762
Sn 0.014 0.890 0.116
Sn 0.991 0.405 0.106
Sn 0.523 0.413 0.132
Sn 0.648 0.708 0.895
Sn 0.175 0.708 0.924
Sn 0.162 0.228 0.911
Sn 0.488 0.129 0.440
Sn 0.691 0.454 0.558
Sn 0.415 0.585 0.458
Sn 0.638 0.230 0.938
Sn 0.535 0.892 0.092
Sn 0.004 0.589 0.434
Pb 0.139 0.459 0.592
Pb 0.296 0.278 0.321
Pb 0.110 0.883 0.601
Pb 0.721 0.008 0.599
C 0.826 0.977 0.453
C 0.621 0.926 0.458
C 0.161 0.933 0.463
C 0.002 0.981 0.453
O 0.710 0.171 0.153
O 0.586 0.715 0.173
O 0.265 0.830 0.142
O 0.907 0.286 0.887
O 0.588 0.405 0.855
O 0.457 0.949 0.879
O 0.055 0.470 0.223
O 0.620 0.420 0.250
O 0.013 0.858 0.235
O 0.110 0.650 0.806
O 0.162 0.264 0.793
O 0.537 0.695 0.782
O 0.828 0.571 0.099
O 0.343 0.547 0.931
Sn has 0 to 3 C/O at 2.06–2.27 Å; Pb has 0 to 2 C/O at 2.50–2.89 Å; C–C contacts of 1.27–1.37 Å.

The lowest states of the two searches for Sn6PbCO5, in the potential:
group  atoms  Å³/atom  meV/atom
P1        26    19.30       0.0
P1        52    19.58      15.4
P1        52    19.44      16.0
P1        52    19.70      18.0
P1        52    19.55      18.3
P1        26    19.73      19.4
P1        13    20.10      36.0
P1        26    20.02      36.6
P1        13    20.19      37.0
P1        26    20.19      40.0
P1        26    20.60      40.3
P1        26    20.02      40.7

The lowest of them:
P1; a 4.850, b 5.367, c 19.484, α 96.1, β 95.6, γ 91.1
Sn 0.500 0.180 0.900
Sn 0.610 0.724 0.006
Sn 0.264 0.858 0.327
Sn 0.834 0.373 0.415
Sn 0.880 0.581 0.626
Sn 0.390 0.067 0.627
Sn 0.459 0.613 0.764
Sn 0.719 0.818 0.231
Sn 0.932 0.122 0.762
Sn 0.998 0.688 0.896
Sn 0.625 0.284 0.139
Sn 0.978 0.234 0.020
Pb 0.174 0.325 0.244
Pb 0.162 0.774 0.112
C 0.355 0.394 0.506
C 0.765 0.894 0.499
O 0.707 0.901 0.565
O 0.116 0.286 0.502
O 0.503 0.400 0.566
O 0.946 0.739 0.481
O 0.440 0.491 0.456
O 0.660 0.325 0.694
O 0.661 0.826 0.693
O 0.643 0.037 0.460
O 0.719 0.906 0.830
O 0.737 0.404 0.830
Sn has 0 to 4 O at 2.13–3.63 Å; C–O contacts of 1.26–1.33 Å.
Such a cell may have separated into a metal and a compound, so its energy needn't be one phase's.

The lowest states of the two searches for Sn4PbCO3, in the potential:
group  atoms  Å³/atom  meV/atom
P-1       18    20.96       0.0
P-1       18    20.95       0.2
P1        18    20.94       7.2
P1        36    21.07       7.5
P1        36    21.07       7.6
P1        18    21.09       7.8
Cm        18    20.55      37.1
P1        18    20.51      38.6
P1        18    20.96      40.2
P1        18    20.88      42.5
P1        18    20.79      42.9
P1        18    20.78      44.0

The lowest of them:
P-1; a 4.859, b 6.671, c 11.713, α 96.2, β 91.0, γ 91.1
Sn 2i 0.246 0.121 0.931
Sn 2i 0.246 0.622 0.916
Sn 2i 0.255 0.660 0.173
Sn 2i 0.735 0.700 0.403
Pb 2i 0.741 0.839 0.798
C 2i 0.231 0.834 0.553
O 2i 0.363 0.985 0.605
O 2i 0.362 0.685 0.501
O 2i 0.967 0.824 0.556
Sn has 0 or 3 O at 2.17–2.18 Å; Pb has 4 C/O at 3.05–3.75 Å; C–O contacts of 1.28–1.29 Å.
Such a cell may have separated into a metal and a compound, so its energy needn't be one phase's.

The lowest states of the two searches for Sn9PbC2O6, in the potential:
group  atoms  Å³/atom  meV/atom
P-1       36    21.12       0.0
P1        18    21.12       0.3
P1        36    21.14       1.2
P1        18    21.20       1.3
P1        36    21.16       1.6
P1        18    21.12       1.6
P-1       36    20.39       5.2
P1        36    20.44       8.2
P-1       36    20.48       8.7
P1        36    20.43       8.9
P1        36    20.37       9.7
P1        36    20.46       9.7

The lowest of them:
P-1; a 7.134, b 10.255, c 11.597, α 64.3, β 86.1, γ 84.1
Sn 2i 0.704 0.997 0.236
Sn 2i 0.755 0.934 0.874
Sn 2i 0.973 0.845 0.113
Sn 2i 0.688 0.224 0.582
Sn 2i 0.485 0.197 0.888
Sn 2i 0.696 0.497 0.237
Sn 2i 0.759 0.422 0.872
Sn 2i 0.693 0.724 0.580
Sn 2i 0.486 0.699 0.889
Pb 2i 0.979 0.338 0.117
C 2i 0.918 0.519 0.454
C 2i 0.082 0.980 0.546
O 2i 0.565 0.868 0.404
O 2i 0.217 0.395 0.542
O 2i 0.934 0.961 0.378
O 2i 0.560 0.368 0.406
O 2i 0.218 0.896 0.541
O 2i 0.932 0.458 0.380
Sn has 0 to 3 O at 2.07–2.32 Å; C–C contacts of 1.54 Å; C–O contacts of 1.25–1.26 Å.
Such a cell may have separated into a metal and a compound, so its energy needn't be one phase's.

The lowest states of the two searches for Sn6Pb2CO6, in the potential:
group  atoms  Å³/atom  meV/atom
P1        15    19.44       0.0
P1        15    19.44       0.0
P1        15    19.52       1.8
P1        15    19.51       1.8
P1        30    19.53       2.2
P1        30    19.54       2.3
P1        15    19.59       2.5
P1        15    19.59       2.5
P1        30    19.43       3.0
P1        15    19.29       3.5
P1        15    19.29       3.5
P1        15    19.93       5.3

The lowest of them:
P1; a 7.340, b 7.391, c 7.451, α 60.8, β 61.6, γ 60.4
Sn 0.408 0.744 0.535
Sn 0.960 0.707 0.497
Sn 0.428 0.228 0.511
Sn 0.869 0.725 0.032
Sn 0.374 0.755 0.030
Sn 0.893 0.217 0.512
Pb 0.911 0.223 0.982
Pb 0.364 0.271 0.988
C 0.282 0.105 0.858
O 0.562 0.410 0.568
O 0.161 0.644 0.799
O 0.242 0.799 0.345
O 0.775 0.031 0.481
O 0.015 0.785 0.167
O 0.964 0.384 0.185
Sn has 3 C/O at 2.04–2.28 Å; Pb has 2 or 3 C/O at 2.25–2.57 Å.

The lowest states of the two searches for Sn7PbCO6, in the potential:
group  atoms  Å³/atom  meV/atom
P1        60    20.05       0.0
P1        60    20.13       0.7
P1        60    20.24       1.2
P1        60    19.98       1.2
P1        60    20.49       1.7
P1        60    20.14       2.4
P1        45    18.82      21.8
P1        45    18.83      23.1
P1        60    18.76      23.4
P1        45    18.80      23.8
P1        45    18.87      24.8
P1        60    18.45      25.1

The lowest of them:
P1; a 5.313, b 10.608, c 21.472, α 95.8, β 91.2, γ 92.0
Sn 0.373 0.707 0.066
Sn 0.433 0.984 0.452
Sn 0.944 0.999 0.565
Sn 0.453 0.032 0.682
Sn 0.058 0.702 0.305
Sn 0.964 0.049 0.790
Sn 0.895 0.237 0.170
Sn 0.851 0.437 0.049
Sn 0.914 0.731 0.456
Sn 0.423 0.757 0.564
Sn 0.929 0.779 0.682
Sn 0.485 0.270 0.283
Sn 0.439 0.805 0.793
Sn 0.338 0.471 0.170
Sn 0.390 0.196 0.066
Sn 0.398 0.483 0.456
Sn 0.910 0.510 0.567
Sn 0.427 0.528 0.685
Sn 0.973 0.212 0.335
Sn 0.937 0.553 0.789
Sn 0.883 0.713 0.171
Sn 0.918 0.952 0.073
Sn 0.931 0.235 0.467
Sn 0.440 0.256 0.568
Sn 0.958 0.279 0.686
Sn 0.952 0.630 0.921
Sn 0.469 0.303 0.798
Sn 0.425 0.976 0.181
Pb 0.936 0.289 0.912
Pb 0.423 0.109 0.929
Pb 0.920 0.934 0.930
Pb 0.446 0.482 0.940
C 0.616 0.466 0.304
C 0.735 0.569 0.305
C 0.914 0.893 0.322
C 0.947 0.009 0.331
O 0.611 0.345 0.117
O 0.194 0.916 0.732
O 0.174 0.666 0.737
O 0.183 0.869 0.507
O 0.559 0.609 0.133
O 0.150 0.620 0.513
O 0.064 0.583 0.105
O 0.676 0.664 0.740
O 0.692 0.913 0.735
O 0.651 0.618 0.511
O 0.107 0.324 0.099
O 0.684 0.867 0.509
O 0.675 0.845 0.124
O 0.195 0.420 0.745
O 0.223 0.168 0.739
O 0.168 0.371 0.520
O 0.670 0.092 0.117
O 0.194 0.121 0.511
O 0.172 0.087 0.125
O 0.722 0.163 0.738
O 0.697 0.415 0.735
O 0.695 0.119 0.515
O 0.164 0.837 0.127
O 0.669 0.367 0.507
Sn has 0 to 4 C/O at 2.08–2.42 Å; C–C contacts of 1.24 Å.
Such a cell may have separated into a metal and a compound, so its energy needn't be one phase's.
